# Phonons of SiSe2 in DFT: Se4Si3Cl4

Calculated with VASP (r²SCAN+rVV10) and phonopy.

## The displacements

| Run | Atom | Displacement (Å) | Energy above the undisplaced cell (meV) | Restoring force over displacement (eV/Å²) | Electronic steps |
| --- | --- | --- | --- | --- | --- |
| 1 | Si 1 | −0.0088 −0.0145 −0.0106 | 2.92 | 15.805 | 10 |
| 2 | Si 1 | −0.0088 0.0145 −0.0106 | 3.66 | 18.187 | 10 |
| 3 | Si 1 | 0.0047 0.0000 −0.0194 | 2.50 | 13.981 | 10 |
| 4 | Se 17 | −0.0088 −0.0145 −0.0106 | 1.51 | 10.599 | 10 |
| 5 | Se 17 | −0.0088 0.0145 −0.0106 | 1.77 | 9.726 | 10 |
| 6 | Se 17 | 0.0047 0.0000 −0.0194 | 0.86 | 3.619 | 10 |
| 7 | Se 33 | −0.0088 −0.0145 −0.0106 | 2.00 | 7.927 | 10 |
| 8 | Se 33 | −0.0088 0.0145 −0.0106 | 1.13 | 12.183 | 10 |
| 9 | Se 33 | 0.0047 0.0000 −0.0194 | 2.57 | 12.332 | 10 |
| 10 | Si 1 | 0.0088 0.0145 0.0106 | 3.43 | 15.935 | 10 |
| 11 | Si 1 | 0.0088 −0.0145 0.0106 | 3.59 | 18.089 | 10 |
| 12 | Si 1 | −0.0047 0.0000 0.0194 | 3.24 | 14.727 | 10 |
| 13 | Se 17 | 0.0088 0.0145 0.0106 | 2.68 | 10.344 | 10 |
| 14 | Se 17 | 0.0088 −0.0145 0.0106 | 2.11 | 9.673 | 10 |
| 15 | Se 17 | −0.0047 0.0000 0.0194 | 0.58 | 3.604 | 10 |
| 16 | Se 33 | 0.0088 0.0145 0.0106 | 1.17 | 7.919 | 10 |
| 17 | Se 33 | 0.0088 −0.0145 0.0106 | 3.69 | 11.910 | 10 |
| 18 | Se 33 | −0.0047 0.0000 0.0194 | 2.22 | 11.643 | 10 |

## The run that the report quotes

```
DAV:   4    -0.616051284565E+03    0.14387E-01   -0.14663E-01   376   0.738E-01    0.395E-01
DAV:   5    -0.616049695524E+03    0.15890E-02   -0.11934E-02   416   0.246E-01    0.843E-02
DAV:   6    -0.616049830251E+03   -0.13473E-03   -0.98563E-04   416   0.616E-02    0.624E-02
DAV:   7    -0.616049800770E+03    0.29481E-04   -0.48427E-05   416   0.153E-02    0.385E-02
DAV:   8    -0.616049798740E+03    0.20304E-05   -0.17168E-05   392   0.763E-03    0.187E-02
DAV:   9    -0.616049796772E+03    0.19675E-05   -0.68554E-06   384   0.485E-03    0.554E-03
DAV:  10    -0.616049797755E+03   -0.98249E-06   -0.11049E-06   216   0.222E-03
   1 F= -.61604980E+03 E0= -.61604980E+03  d E =-.996934E-12
```

```
  FREE ENERGIE OF THE ION-ELECTRON SYSTEM (eV)
  ---------------------------------------------------
  free  energy   TOTEN  =      -616.04979775 eV

  energy  without entropy=     -616.04979775  energy(sigma->0) =     -616.04979775
 POSITION                                       TOTAL-FORCE (eV/Angst)
 -----------------------------------------------------------------------------------
     -6.90347      3.01646     -8.31663         0.038777     -0.005500     -0.309995
     -5.45101      3.01646    -14.31845         0.003892     -0.005509     -0.006385
     -0.43665      3.01646     -8.28483         0.005614     -0.009224     -0.017004
     -1.88441      3.01646     -2.30245         0.008481     -0.010764     -0.015605
     -0.95831     -1.11490    -12.70474        -0.003930     -0.007571      0.010713
     -2.40607     -1.11490     -6.72236        -0.008275     -0.012442      0.014476
     -7.42042     -1.11490    -12.75598        -0.006862     -0.005227      0.014813
     -5.97266     -1.11490    -18.73836        -0.006842     -0.015428      0.010003
     -0.23443     -3.01646    -15.69593         0.011813     -0.003703      0.024623
     -1.68219     -3.01646     -9.71355        -0.007743      0.012002      0.015459
     -6.69654     -3.01646    -15.74717        -0.005463      0.008698      0.018708
     -5.24879     -3.01646    -21.72955        -0.004464      0.010926      0.014893
     -6.17488      1.11490    -11.32726         0.000432      0.020466      0.007748
     -4.72713      1.11490    -17.30964        -0.013789     -0.029510      0.004580
      0.28723      1.11490    -11.27602         0.005209      0.007866     -0.013356
     -1.16053      1.11490     -5.29364         0.005768      0.011003     -0.013217
     -6.01233      5.03035     -8.97077        -0.071896     -0.064777      0.031163
     -4.56457      5.03035    -14.95315        -0.037855     -0.015268     -0.004095
     -4.56457     -3.23237    -14.95315        -0.039613     -0.013951     -0.003113
     -6.01233     -3.23237     -8.97077        -0.041115     -0.013925     -0.001987
     -6.85910      0.89899    -18.10365         0.043944     -0.006247      0.003942
     -8.30685      0.89899    -12.12127         0.038940     -0.016911     -0.000465
     -3.29250      0.89899     -6.08765         0.041392     -0.014341      0.002234
     -1.84474      0.89899    -12.07004         0.039540     -0.014235      0.002925
     -1.12086     -5.03035    -15.06123         0.044872      0.012750      0.024509
     -2.56862     -5.03035     -9.07885         0.040366      0.013341      0.001802
     -2.56862      3.23237     -9.07885         0.039430      0.014101      0.002463
     -1.12086      3.23237    -15.06123         0.038557      0.014511      0.003160
     -0.27410     -0.89899     -5.92835        -0.040551      0.014084     -0.001649
      1.17366     -0.89899    -11.91073        -0.039774      0.015262     -0.003117
     -3.84070     -0.89899    -17.94435        -0.037404      0.022028     -0.000905
     -5.28845     -0.89899    -11.96196        -0.038564      0.014960     -0.003021
     -5.86041      1.12535     -9.06245        -0.074878      0.104099      0.027863
     -4.41265      1.12535    -15.04484        -0.041798      0.058501     -0.012895
      0.60170      1.12535     -9.01122        -0.044915      0.058622     -0.004082
     -0.84605      1.12535     -3.02884        -0.045097      0.058627     -0.003761
     -3.44442     -3.00601     -5.99597         0.043779      0.059615      0.001744
     -1.99666     -3.00601    -11.97835         0.044650      0.056695      0.005060
     -1.99666      5.25671    -11.97835         0.046033      0.061406      0.002142
     -3.44442      5.25671     -5.99597         0.044269      0.057275      0.005200
     -1.27279     -1.12535    -14.96955         0.040965     -0.054891      0.005206
     -2.72054     -1.12535     -8.98716         0.044808     -0.059330      0.003394
     -7.73490     -1.12535    -15.02078         0.044642     -0.059243      0.003397
     -6.28714     -1.12535    -21.00316         0.043954     -0.057988      0.005001
     -3.68877      3.00601    -18.03603        -0.014904     -0.035687      0.163316
     -5.13653      3.00601    -12.05365        -0.044965     -0.058252     -0.008577
     -5.13653     -5.25671    -12.05365        -0.044612     -0.058989     -0.003283
     -3.68877     -5.25671    -18.03603        -0.044818     -0.057924     -0.004026
 -----------------------------------------------------------------------------------
    total drift:                                0.000006     -0.000021      0.000007
```

## Frequencies at the wave vectors that the supercell holds, in THz

(0.000, 0.500, 0.500): 0.98 0.98 1.35 1.35 1.60 1.60 2.18 2.18 2.42 2.42 2.86 2.86 3.66 3.66 3.75 3.75 4.38 4.38 5.33 5.33 6.30 6.30 7.13 7.13 10.47 10.47 11.19 11.19 12.38 12.38 13.11 13.11 13.83 13.83 14.78 14.78

(0.500, 0.000, 0.500): 1.28 1.28 1.62 1.62 1.67 1.67 2.29 2.29 2.79 2.79 3.14 3.14 3.17 3.17 4.17 4.17 4.25 4.25 4.76 4.76 6.30 6.30 7.11 7.11 10.55 10.55 11.26 11.26 12.42 12.42 13.06 13.06 14.39 14.39 14.58 14.58

(0.500, 0.500, 0.000): 1.38 1.38 1.58 1.58 2.12 2.12 2.22 2.22 2.31 2.31 3.00 3.00 3.39 3.39 4.03 4.03 4.31 4.31 4.76 4.76 6.34 6.34 7.13 7.13 10.55 10.55 11.24 11.24 12.36 12.36 13.50 13.50 13.96 13.96 14.95 14.95

Further known sources of error: the mesh of k-points or wave vectors.
